# More states and competing phases in DFT: CrGaS3O12

DFT here is VASP in r²SCAN+rVV10.

Ga2O3, as DFT relaxed it:
C2/m; a 12.222, b 3.039, c 5.808, α 90.0, β 103.8, γ 90.0
Ga 4i 0.341 0.000 0.686
Ga 4i 0.409 0.500 0.205
O 4i 0.004 0.500 0.745
O 4i 0.327 0.500 0.438
O 4i 0.166 0.000 0.109
Ga has 4 or 6 O at 1.83–2.07 Å.

The relaxation of Ga2O3 on the coarser k-mesh, printed by the script:
step  energy/eV  volume/Å³  force/(eV/Å)  pressure/GPa  cycles
   1  -99.74777     105.05        0.0953        -0.408      17
   2  -99.74947    104.726        0.0122         0.022      13

VASP's OSZICAR for Ga2O3, on the final 8×4×4 k-mesh:
       N       E                     dE             d eps       ncg     rms          rms(c)
DAV:   1    -0.997614120485E+02   -0.99761E+02   -0.30247E+00  9912   0.237E+01    0.363E+00
DAV:   2    -0.997462202522E+02    0.15192E-01   -0.45329E-01  9901   0.142E+01    0.289E+00
DAV:   3    -0.997534266805E+02   -0.72064E-02   -0.11976E-01  9965   0.482E+00    0.223E+00
DAV:   4    -0.997522765516E+02    0.11501E-02   -0.33390E-02 10845   0.389E+00    0.597E-01
DAV:   5    -0.997512183914E+02    0.10582E-02   -0.89449E-03 10850   0.184E+00    0.139E-01
DAV:   6    -0.997517642633E+02   -0.54587E-03   -0.28336E-03 10056   0.416E-01    0.154E-01
DAV:   7    -0.997512888261E+02    0.47544E-03   -0.20576E-04 10426   0.202E-01    0.132E-01
DAV:   8    -0.997514506843E+02   -0.16186E-03   -0.54677E-05 10429   0.944E-02    0.755E-02
DAV:   9    -0.997514993054E+02   -0.48621E-04   -0.34409E-05  9304   0.106E-01    0.369E-02
DAV:  10    -0.997515338468E+02   -0.34541E-04   -0.81272E-06  7008   0.274E-02    0.173E-02
DAV:  11    -0.997515446838E+02   -0.10837E-04   -0.13811E-06  5772   0.352E-02    0.903E-03
DAV:  12    -0.997515434160E+02    0.12678E-05   -0.79443E-07  5855   0.233E-02
   1 F= -.99751543E+02 E0= -.99751543E+02  d E =-.266700E-24

S, as DFT relaxed it:
Fddd (origin choice 1); a 10.340, b 12.677, c 24.395, α 90.0, β 90.0, γ 90.0
S 32h 0.230 0.671 0.824
S 32h 0.581 0.141 0.878
S 32h 0.659 0.091 0.951
S 32h 0.160 0.215 0.505
S has 2 neighbours at 2.05–2.06 Å.

The relaxation of S on the coarser k-mesh, printed by the script:
step   energy/eV  volume/Å³  force/(eV/Å)  pressure/GPa  cycles
   1  -249.81132    952.015        0.0901        -0.701       8
   2  -249.91486    933.099        0.0936        -0.644       9
   3  -250.08157     902.23        0.0889        -0.557      10
   4   -250.2345    870.672        0.0766        -0.419       9
   5  -250.34889     839.83        0.0654        -0.227       9
   6  -250.40521    812.393        0.0422        -0.004       9
   7  -250.41203    799.455        0.0044         0.098       9

VASP's OSZICAR for S, on the final 5×5×3 k-mesh:
       N       E                     dE             d eps       ncg     rms          rms(c)
DAV:   1    -0.250441352230E+03   -0.25044E+03   -0.55588E+00  6654   0.713E+00    0.424E+00
DAV:   2    -0.250413976593E+03    0.27376E-01   -0.17696E-01  7496   0.123E+00    0.279E+00
DAV:   3    -0.250413380799E+03    0.59579E-03   -0.94372E-02  7308   0.709E-01    0.255E-01
DAV:   4    -0.250411879874E+03    0.15009E-02   -0.15267E-02  6736   0.296E-01    0.192E-01
DAV:   5    -0.250411918604E+03   -0.38730E-04   -0.11673E-03  8114   0.810E-02    0.122E-01
DAV:   6    -0.250411918841E+03   -0.23795E-06   -0.12448E-04  7336   0.294E-02    0.391E-02
DAV:   7    -0.250411934071E+03   -0.15229E-04   -0.30890E-05  5664   0.152E-02    0.147E-02
DAV:   8    -0.250411932636E+03    0.14343E-05   -0.47855E-06  3648   0.654E-03
   1 F= -.25041193E+03 E0= -.25041193E+03  d E =-.202311E-12
